# A comparison of methods: YScAl16Hg2O28 (part 1 of 2)

The nominal charges in YScAl16Hg2O28 are Y +3, Sc +3, Al +3, Hg +1 and O -2.

VASP's OUTCAR for polymorph F1, relaxed in r2SCAN+D3(BJ)
  FREE ENERGIE OF THE ION-ELECTRON SYSTEM (eV)
  ---------------------------------------------------
  free  energy   TOTEN  =      -563.35770243 eV
  energy  without entropy=     -563.35770243  energy(sigma->0) =     -563.35770243
 Edisp (eV)   -4.92792
  in kB      -2.24663    -2.15329    -2.15525     0.01205    -0.00100     0.00051
  external pressure =       -2.19 kB  Pullay stress =        0.00 kB
 VOLUME and BASIS-vectors are now :
 -----------------------------------------------------------------------------
  energy-cutoff  :      600.00
  volume of cell :      511.91
      direct lattice vectors                 reciprocal lattice vectors
     7.256691354  0.000612010  0.001306484     0.137805242 -0.018368851  0.000867572
     0.979829328  7.350905294  0.002382227    -0.000007011  0.136046634 -0.024789846
     0.172683799  1.748776855  9.597235714    -0.000018758 -0.000031269  0.104202705
  length of vectors
     7.256691498  7.415920700  9.756791150     0.139026804  0.138286743  0.104202711

VASP's OUTCAR for polymorph F1, relaxed in r2SCAN+D4
  FREE ENERGIE OF THE ION-ELECTRON SYSTEM (eV)
  ---------------------------------------------------
  free  energy   TOTEN  =      -562.91083844 eV
  energy  without entropy=     -562.91083844  energy(sigma->0) =     -562.91083844
  Edisp (eV):   -4.47238
  in kB      -2.22899    -2.13850    -2.05497     0.01844     0.05233     0.02641
  external pressure =       -2.14 kB  Pullay stress =        0.00 kB
 VOLUME and BASIS-vectors are now :
 -----------------------------------------------------------------------------
  energy-cutoff  :      600.00
  volume of cell :      512.96
      direct lattice vectors                 reciprocal lattice vectors
     7.260244184  0.001275454  0.000490638     0.137739582 -0.018373597  0.000887668
     0.980980892  7.354243044  0.004508855    -0.000022215  0.135994095 -0.024803726
     0.171848646  1.752482250  9.608371577    -0.000007023 -0.000062879  0.104087503
  length of vectors
     7.260244313  7.419382359  9.768394462     0.138962475  0.138237547  0.104087522

VASP's OUTCAR for polymorph F1, relaxed in r2SCAN+rVV10
  FREE ENERGIE OF THE ION-ELECTRON SYSTEM (eV)
  ---------------------------------------------------
  free  energy   TOTEN  =      -550.62195240 eV
  energy  without entropy=     -550.62195240  energy(sigma->0) =     -550.62195240
  in kB      -2.11527    -2.01333    -1.93632     0.04462     0.01074     0.00045
  external pressure =       -2.02 kB  Pullay stress =        0.00 kB
 VOLUME and BASIS-vectors are now :
 -----------------------------------------------------------------------------
  energy-cutoff  :      600.00
  volume of cell :      513.02
      direct lattice vectors                 reciprocal lattice vectors
     7.262686230 -0.002550896  0.006767291     0.137682716 -0.018388432  0.000994308
     0.982594682  7.357636514  0.009146107     0.000070656  0.135934339 -0.024588036
     0.162614309  1.736785743  9.602243540    -0.000097101 -0.000116518  0.104165048
  length of vectors
     7.262689831  7.422963764  9.759403114     0.138908795  0.138140223  0.104165158

VASP's OUTCAR for polymorph F2, relaxed in r2SCAN+D3(BJ)
  FREE ENERGIE OF THE ION-ELECTRON SYSTEM (eV)
  ---------------------------------------------------
  free  energy   TOTEN  =      -563.25031538 eV
  energy  without entropy=     -563.25031538  energy(sigma->0) =     -563.25031538
 Edisp (eV)   -5.03198
  in kB      -2.26426    -2.19993    -2.19832     0.01181     0.00796    -0.00408
  external pressure =       -2.22 kB  Pullay stress =        0.00 kB
 VOLUME and BASIS-vectors are now :
 -----------------------------------------------------------------------------
  energy-cutoff  :      600.00
  volume of cell :      500.47
      direct lattice vectors                 reciprocal lattice vectors
     7.244179449  0.000342513  0.001579011     0.138037990  0.018357367  0.013768521
    -0.977836799  7.352141905  0.000919626    -0.000012065  0.136009947  0.025849000
    -0.699719576 -1.785817787  9.396129030    -0.000023196 -0.000016397  0.106421962
  length of vectors
     7.244179629  7.416883189  9.589890166     0.139932312  0.138444489  0.106421966

VASP's OUTCAR for polymorph F2, relaxed in r2SCAN+D4
  FREE ENERGIE OF THE ION-ELECTRON SYSTEM (eV)
  ---------------------------------------------------
  free  energy   TOTEN  =      -562.77934500 eV
  energy  without entropy=     -562.77934500  energy(sigma->0) =     -562.77934500
  Edisp (eV):   -4.55283
  in kB      -2.25301    -2.13140    -2.10640     0.03467     0.01200    -0.00128
  external pressure =       -2.16 kB  Pullay stress =        0.00 kB
 VOLUME and BASIS-vectors are now :
 -----------------------------------------------------------------------------
  energy-cutoff  :      600.00
  volume of cell :      501.38
      direct lattice vectors                 reciprocal lattice vectors
     7.247168581  0.000422936  0.001071737     0.137981817  0.018347071  0.013766765
    -0.978158800  7.355900283  0.000646652    -0.000011754  0.135941457  0.025832280
    -0.700686641 -1.787178052  9.404642164    -0.000015723 -0.000011438  0.106327123
  length of vectors
     7.247168673  7.420651186  9.598555172     0.139875375  0.138374082  0.106327124

VASP's OUTCAR for polymorph F2, relaxed in r2SCAN+rVV10
  FREE ENERGIE OF THE ION-ELECTRON SYSTEM (eV)
  ---------------------------------------------------
  free  energy   TOTEN  =      -550.53552358 eV
  energy  without entropy=     -550.53552358  energy(sigma->0) =     -550.53552358
  in kB      -2.18913    -1.79034    -1.93692     0.17004    -0.01953     0.04267
  external pressure =       -1.97 kB  Pullay stress =        0.00 kB
 VOLUME and BASIS-vectors are now :
 -----------------------------------------------------------------------------
  energy-cutoff  :      600.00
  volume of cell :      501.68
      direct lattice vectors                 reciprocal lattice vectors
     7.251131387  0.001287646 -0.007210167     0.137919840  0.018366488  0.013665705
    -0.980426584  7.359136897  0.004301114     0.000001644  0.135870571  0.025918467
    -0.692690375 -1.793336809  9.401128336     0.000105776 -0.000048076  0.106368833
  length of vectors
     7.251135086  7.424159929  9.595680844     0.139806873  0.138320566  0.106368897

VASP's OUTCAR for polymorph S5, relaxed in r2SCAN+D3(BJ)
  FREE ENERGIE OF THE ION-ELECTRON SYSTEM (eV)
  ---------------------------------------------------
  free  energy   TOTEN  =      -562.96251226 eV
  energy  without entropy=     -562.96251226  energy(sigma->0) =     -562.96251226
 Edisp (eV)   -4.67186
  in kB      -2.22677    -2.12752    -2.23842     0.03813    -0.01649    -0.08597
  external pressure =       -2.20 kB  Pullay stress =        0.00 kB
 VOLUME and BASIS-vectors are now :
 -----------------------------------------------------------------------------
  energy-cutoff  :      600.00
  volume of cell :      537.18
      direct lattice vectors                 reciprocal lattice vectors
     5.831581819  0.000084041 -0.000453380     0.171475958 -0.000554001 -0.052867632
     0.031304098  9.767660764 -0.000820890    -0.000002864  0.102377167 -0.017854484
     2.912773550  1.644723172  9.430334555     0.000008244  0.000008885  0.106036681
  length of vectors
     5.831581837  9.767710961 10.006026878     0.179441627  0.103922408  0.106036681

VASP's OUTCAR for polymorph S5, relaxed in r2SCAN+D4
  FREE ENERGIE OF THE ION-ELECTRON SYSTEM (eV)
  ---------------------------------------------------
  free  energy   TOTEN  =      -562.57094161 eV
  energy  without entropy=     -562.57094161  energy(sigma->0) =     -562.57094161
  Edisp (eV):   -4.27256
  in kB      -2.08168    -1.95451    -2.09318     0.04268    -0.01876    -0.07303
  external pressure =       -2.04 kB  Pullay stress =        0.00 kB
 VOLUME and BASIS-vectors are now :
 -----------------------------------------------------------------------------
  energy-cutoff  :      600.00
  volume of cell :      538.19
      direct lattice vectors                 reciprocal lattice vectors
     5.832738325  0.000359432 -0.000464030     0.171441891 -0.000552666 -0.052827057
     0.031771133  9.776610550  0.000827196    -0.000007724  0.102286474 -0.017858186
     2.913411758  1.647960849  9.437778161     0.000008430 -0.000008992  0.105956110
  length of vectors
     5.832738354  9.776662208 10.013760515     0.179397116  0.103833702  0.105956110

VASP's OUTCAR for polymorph S5, relaxed in r2SCAN+rVV10
  FREE ENERGIE OF THE ION-ELECTRON SYSTEM (eV)
  ---------------------------------------------------
  free  energy   TOTEN  =      -550.26109576 eV
  energy  without entropy=     -550.26109576  energy(sigma->0) =     -550.26109576
  in kB      -2.27629    -2.48339    -2.35130    -0.20371     0.02230    -0.09447
  external pressure =       -2.37 kB  Pullay stress =        0.00 kB
 VOLUME and BASIS-vectors are now :
 -----------------------------------------------------------------------------
  energy-cutoff  :      600.00
  volume of cell :      538.28
      direct lattice vectors                 reciprocal lattice vectors
     5.837389775  0.003692638  0.002415978     0.171331563 -0.000446357 -0.052759481
     0.025014640  9.768656222 -0.001412344    -0.000057363  0.102365790 -0.017860961
     2.911436384  1.648856325  9.440672144    -0.000043854  0.000015428  0.105935491
  length of vectors
     5.837391443  9.768688352 10.016061079     0.179271489  0.103912329  0.105935501

VASP's OUTCAR for polymorph F3, relaxed in r2SCAN+D3(BJ)
  FREE ENERGIE OF THE ION-ELECTRON SYSTEM (eV)
  ---------------------------------------------------
  free  energy   TOTEN  =      -563.16672780 eV
  energy  without entropy=     -563.16672780  energy(sigma->0) =     -563.16672780
 Edisp (eV)   -4.91984
  in kB      -2.24196    -2.27479    -2.14241    -0.04169     0.01353    -0.01628
  external pressure =       -2.22 kB  Pullay stress =        0.00 kB
 VOLUME and BASIS-vectors are now :
 -----------------------------------------------------------------------------
  energy-cutoff  :      600.00
  volume of cell :      513.26
      direct lattice vectors                 reciprocal lattice vectors
     7.282506249  0.000234826 -0.000361951     0.137315839 -0.018824344 -0.002664129
     1.000145980  7.295828434 -0.001238536    -0.000005978  0.137060122 -0.031364942
     0.490456812  2.210572820  9.659780286     0.000005144  0.000016868  0.103517902
  length of vectors
     7.282506262  7.364061790  9.921619588     0.138625731  0.140603117  0.103517904

VASP's OUTCAR for polymorph F3, relaxed in r2SCAN+D4
  FREE ENERGIE OF THE ION-ELECTRON SYSTEM (eV)
  ---------------------------------------------------
  free  energy   TOTEN  =      -562.72138406 eV
  energy  without entropy=     -562.72138406  energy(sigma->0) =     -562.72138406
  Edisp (eV):   -4.46579
  in kB      -2.21276    -2.25187    -2.06184    -0.03674     0.05727    -0.04287
  external pressure =       -2.18 kB  Pullay stress =        0.00 kB
 VOLUME and BASIS-vectors are now :
 -----------------------------------------------------------------------------
  energy-cutoff  :      600.00
  volume of cell :      514.30
      direct lattice vectors                 reciprocal lattice vectors
     7.286160654  0.000711668 -0.003729243     0.137247005 -0.018826270 -0.002593246
     1.001125531  7.298391670 -0.000003794    -0.000029434  0.137020510 -0.031359690
     0.486382792  2.213608256  9.671505444     0.000052921 -0.000007205  0.103395507
  length of vectors
     7.286161643  7.366734235  9.933511327     0.138556464  0.140563335  0.103395521

VASP's OUTCAR for polymorph F3, relaxed in r2SCAN+rVV10
  FREE ENERGIE OF THE ION-ELECTRON SYSTEM (eV)
  ---------------------------------------------------
  free  energy   TOTEN  =      -550.43780313 eV
  energy  without entropy=     -550.43780313  energy(sigma->0) =     -550.43780313
  in kB      -2.41206    -2.42927    -2.22728     0.01914    -0.06663     0.03115
  external pressure =       -2.36 kB  Pullay stress =        0.00 kB
 VOLUME and BASIS-vectors are now :
 -----------------------------------------------------------------------------
  energy-cutoff  :      600.00
  volume of cell :      514.57
      direct lattice vectors                 reciprocal lattice vectors
     7.289094411 -0.003037614  0.004785079     0.137185087 -0.018856453 -0.002577255
     1.003858601  7.303164279  0.001029878     0.000077648  0.136920698 -0.031362197
     0.485887374  2.213795337  9.666163883    -0.000067920 -0.000005254  0.103458274
  length of vectors
     7.289096614  7.371834347  9.928328185     0.138498940  0.140466619  0.103458296

VASP's OUTCAR for polymorph S15, relaxed in r2SCAN+D3(BJ)
  FREE ENERGIE OF THE ION-ELECTRON SYSTEM (eV)
  ---------------------------------------------------
  free  energy   TOTEN  =      -562.90876670 eV
  energy  without entropy=     -562.90876670  energy(sigma->0) =     -562.90876670
 Edisp (eV)   -4.78559
  in kB      -2.17076    -2.17607    -2.13718    -0.01051     0.01518     0.00570
  external pressure =       -2.16 kB  Pullay stress =        0.00 kB
 VOLUME and BASIS-vectors are now :
 -----------------------------------------------------------------------------
  energy-cutoff  :      600.00
  volume of cell :      523.91
      direct lattice vectors                 reciprocal lattice vectors
     5.882489964 -0.000385460  0.000081789     0.169995330  0.000440538  0.053118398
    -0.024310157  9.519823972 -0.001152811     0.000006661  0.105045910  0.015973262
    -2.919678045 -1.422436562  9.355671338    -0.000001485  0.000012940  0.106888542
  length of vectors
     5.882489977  9.519855082  9.903354575     0.178101574  0.106253416  0.106888543

VASP's OUTCAR for polymorph S15, relaxed in r2SCAN+D4
  FREE ENERGIE OF THE ION-ELECTRON SYSTEM (eV)
  ---------------------------------------------------
  free  energy   TOTEN  =      -562.48964046 eV
  energy  without entropy=     -562.48964046  energy(sigma->0) =     -562.48964046
  Edisp (eV):   -4.35795
  in kB      -2.11312    -2.11976    -2.03818     0.00418    -0.05030     0.01271
  external pressure =       -2.09 kB  Pullay stress =        0.00 kB
 VOLUME and BASIS-vectors are now :
 -----------------------------------------------------------------------------
  energy-cutoff  :      600.00
  volume of cell :      524.93
      direct lattice vectors                 reciprocal lattice vectors
     5.883528454 -0.000465237  0.000334583     0.169963054  0.000465432  0.053057407
    -0.024443423  9.527019609 -0.005271589     0.000007391  0.104973494  0.016002381
    -2.919772471 -1.427516018  9.365664286    -0.000006068  0.000059069  0.106780104
  length of vectors
     5.883528482  9.527052425  9.913553388     0.178052646  0.106186208  0.106780120

VASP's OUTCAR for polymorph S15, relaxed in r2SCAN+rVV10
  FREE ENERGIE OF THE ION-ELECTRON SYSTEM (eV)
  ---------------------------------------------------
  free  energy   TOTEN  =      -550.22106760 eV
  energy  without entropy=     -550.22106760  energy(sigma->0) =     -550.22106760
  in kB      -1.83092    -1.71038    -1.81465     0.04405     0.01501    -0.03230
  external pressure =       -1.79 kB  Pullay stress =        0.00 kB
 VOLUME and BASIS-vectors are now :
 -----------------------------------------------------------------------------
  energy-cutoff  :      600.00
  volume of cell :      525.09
      direct lattice vectors                 reciprocal lattice vectors
     5.888509369 -0.003752309 -0.001589219     0.169836710  0.000196451  0.053056867
    -0.017633917  9.528007606  0.021167793     0.000071225  0.104917905  0.016187961
    -2.921284470 -1.441641194  9.356461895     0.000028686 -0.000237330  0.106850396
  length of vectors
     5.888510779  9.528047437  9.907351386     0.177931385  0.106159417  0.106850663

VASP's OUTCAR for polymorph S17, relaxed in r2SCAN+D3(BJ)
  FREE ENERGIE OF THE ION-ELECTRON SYSTEM (eV)
  ---------------------------------------------------
  free  energy   TOTEN  =      -563.11881402 eV
  energy  without entropy=     -563.11881402  energy(sigma->0) =     -563.11881402
 Edisp (eV)   -5.07518
  in kB      -2.36239    -2.32041    -2.15491     0.01134     0.02348     0.07294
  external pressure =       -2.28 kB  Pullay stress =        0.00 kB
 VOLUME and BASIS-vectors are now :
 -----------------------------------------------------------------------------
  energy-cutoff  :      600.00
  volume of cell :      495.28
      direct lattice vectors                 reciprocal lattice vectors
     7.261905172  0.000229961 -0.003752200     0.137718121  0.020488015  0.026824286
    -1.090075696  7.329420414 -0.001569504     0.000004210  0.136440598  0.016510901
    -1.645140229 -1.126133433  9.306412103     0.000055527  0.000031271  0.107466396
  length of vectors
     7.261906145  7.410038535  9.517561090     0.141794154  0.137435973  0.107466414

VASP's OUTCAR for polymorph S17, relaxed in r2SCAN+D4
  FREE ENERGIE OF THE ION-ELECTRON SYSTEM (eV)
  ---------------------------------------------------
  free  energy   TOTEN  =      -562.63159636 eV
  energy  without entropy=     -562.63159636  energy(sigma->0) =     -562.63159636
  Edisp (eV):   -4.57904
  in kB      -2.31769    -2.31722    -2.08421     0.00560     0.03882     0.01601
  external pressure =       -2.24 kB  Pullay stress =        0.00 kB
 VOLUME and BASIS-vectors are now :
 -----------------------------------------------------------------------------
  energy-cutoff  :      600.00
  volume of cell :      496.25
      direct lattice vectors                 reciprocal lattice vectors
     7.265117677  0.000870437 -0.004427482     0.137657906  0.020464415  0.026808904
    -1.089911660  7.332966557 -0.001115835    -0.000006291  0.136372031  0.016487616
    -1.646830178 -1.126389078  9.315937985     0.000065422  0.000026060  0.107357638
  length of vectors
     7.265119078  7.413521916  9.527198042     0.141729350  0.137365106  0.107357661

VASP's OUTCAR for polymorph S17, relaxed in r2SCAN+rVV10
  FREE ENERGIE OF THE ION-ELECTRON SYSTEM (eV)
  ---------------------------------------------------
  free  energy   TOTEN  =      -550.42265491 eV
  energy  without entropy=     -550.42265491  energy(sigma->0) =     -550.42265491
  in kB      -2.66273    -2.41985    -2.29486    -0.09256    -0.02996    -0.03856
  external pressure =       -2.46 kB  Pullay stress =        0.00 kB
 VOLUME and BASIS-vectors are now :
 -----------------------------------------------------------------------------
  energy-cutoff  :      600.00
  volume of cell :      496.77
      direct lattice vectors                 reciprocal lattice vectors
     7.269532339 -0.002419566 -0.010783202     0.137606553  0.020427739  0.026509848
    -1.089013607  7.336736197 -0.000661120     0.000069715  0.136312216  0.016412264
    -1.628575609 -1.120997377  9.317371953     0.000159260  0.000033314  0.107358246
  length of vectors
     7.269540739  7.417118652  9.524826179     0.141617894  0.137296714  0.107358369

VASP's OUTCAR for polymorph S18, relaxed in r2SCAN+D3(BJ)
  FREE ENERGIE OF THE ION-ELECTRON SYSTEM (eV)
  ---------------------------------------------------
  free  energy   TOTEN  =      -562.88489434 eV
  energy  without entropy=     -562.88489434  energy(sigma->0) =     -562.88489434
 Edisp (eV)   -4.77733
  in kB      -2.18059    -2.02949    -2.15989    -0.05511    -0.08304    -0.02153
  external pressure =       -2.12 kB  Pullay stress =        0.00 kB
 VOLUME and BASIS-vectors are now :
 -----------------------------------------------------------------------------
  energy-cutoff  :      600.00
  volume of cell :      524.82
      direct lattice vectors                 reciprocal lattice vectors
     5.876900592 -0.000893197 -0.001645253     0.170137283 -0.052407496 -0.044547841
     2.918928817  9.477731314 -0.001920292     0.000011437  0.105503632 -0.016422800
     2.918322054  1.466142477  9.420850055     0.000029715  0.000012353  0.106136406
  length of vectors
     5.876900890  9.917032822  9.970887279     0.183514988  0.106774177  0.106136411

VASP's OUTCAR for polymorph S18, relaxed in r2SCAN+D4
  FREE ENERGIE OF THE ION-ELECTRON SYSTEM (eV)
  ---------------------------------------------------
  free  energy   TOTEN  =      -562.46755284 eV
  energy  without entropy=     -562.46755284  energy(sigma->0) =     -562.46755284
  Edisp (eV):   -4.35127
  in kB      -2.16113    -1.92304    -2.14796    -0.07339    -0.01850    -0.01222
  external pressure =       -2.08 kB  Pullay stress =        0.00 kB
 VOLUME and BASIS-vectors are now :
 -----------------------------------------------------------------------------
  energy-cutoff  :      600.00
  volume of cell :      525.85
      direct lattice vectors                 reciprocal lattice vectors
     5.878262793 -0.000908800 -0.001366019     0.170099854 -0.052340108 -0.044503771
     2.919580575  9.486995113  0.001570227     0.000012474  0.105406337 -0.016447706
     2.919443273  1.470906536  9.428627230     0.000024642 -0.000025137  0.106056270
  length of vectors
     5.878263022  9.926078252  9.979264828     0.183450355  0.106681878  0.106056276

VASP's OUTCAR for polymorph S18, relaxed in r2SCAN+rVV10
  FREE ENERGIE OF THE ION-ELECTRON SYSTEM (eV)
  ---------------------------------------------------
  free  energy   TOTEN  =      -550.19598901 eV
  energy  without entropy=     -550.19598901  energy(sigma->0) =     -550.19598901
  in kB      -1.88965    -1.89868    -2.04926     0.03513     0.01450    -0.05536
  external pressure =       -1.95 kB  Pullay stress =        0.00 kB
 VOLUME and BASIS-vectors are now :
 -----------------------------------------------------------------------------
  energy-cutoff  :      600.00
  volume of cell :      526.31
      direct lattice vectors                 reciprocal lattice vectors
     5.881909960  0.002320518 -0.010310779     0.170099649  0.052287264  0.061309846
    -2.926547691  9.480265743  0.034375891    -0.000012256  0.105417815  0.016733571
    -2.941108925 -1.498463148  9.437833795     0.000185878 -0.000326845  0.105962548
  length of vectors
     5.881919455  9.921759000  9.998410886     0.188219940  0.106737661  0.105963216

VASP's OUTCAR for polymorph S29, relaxed in r2SCAN+D3(BJ)
  FREE ENERGIE OF THE ION-ELECTRON SYSTEM (eV)
  ---------------------------------------------------
  free  energy   TOTEN  =      -562.81848075 eV
  energy  without entropy=     -562.81848075  energy(sigma->0) =     -562.81848075
 Edisp (eV)   -4.73478
  in kB      -3.09787    -2.90110    -2.93862    -0.00420    -0.06324    -0.03747
  external pressure =       -2.98 kB  Pullay stress =        0.00 kB
 VOLUME and BASIS-vectors are now :
 -----------------------------------------------------------------------------
  energy-cutoff  :      600.00
  volume of cell :      531.48
      direct lattice vectors                 reciprocal lattice vectors
     5.603237343 -0.000648069  0.003165532     0.178456381  0.003836392  0.021807015
    -0.205114556  9.581117677 -0.007012580     0.000002095  0.104384929  0.017662578
    -1.173817582 -1.675215451  9.900576573    -0.000057057  0.000072709  0.101009757
  length of vectors
     5.603238274  9.583315559 10.109679076     0.179824758  0.105868693  0.101009799

VASP's OUTCAR for polymorph S29, relaxed in r2SCAN+D4
  FREE ENERGIE OF THE ION-ELECTRON SYSTEM (eV)
  ---------------------------------------------------
  free  energy   TOTEN  =      -562.42261193 eV
  energy  without entropy=     -562.42261193  energy(sigma->0) =     -562.42261193
  Edisp (eV):   -4.33441
  in kB      -1.87322    -1.89813    -1.93142    -0.01524     0.03063     0.08250
  external pressure =       -1.90 kB  Pullay stress =        0.00 kB
 VOLUME and BASIS-vectors are now :
 -----------------------------------------------------------------------------
  energy-cutoff  :      600.00
  volume of cell :      532.26
      direct lattice vectors                 reciprocal lattice vectors
     5.603591866 -0.000067176  0.005182745     0.178436915  0.003831595  0.021728396
    -0.204134807  9.586811739 -0.014156182    -0.000015143  0.104335817  0.017725517
    -1.170501959 -1.683640904  9.909235376    -0.000093348  0.000147049  0.100929918
  length of vectors
     5.603594263  9.588995293 10.119173251     0.179795820  0.105830794  0.100930068

VASP's OUTCAR for polymorph S29, relaxed in r2SCAN+rVV10
  FREE ENERGIE OF THE ION-ELECTRON SYSTEM (eV)
  ---------------------------------------------------
  free  energy   TOTEN  =      -550.09351791 eV
  energy  without entropy=     -550.09351791  energy(sigma->0) =     -550.09351791
  in kB      -1.86878    -1.88540    -2.34032    -0.29306     0.05181     0.15999
  external pressure =       -2.03 kB  Pullay stress =        0.00 kB
 VOLUME and BASIS-vectors are now :
 -----------------------------------------------------------------------------
  energy-cutoff  :      600.00
  volume of cell :      532.16
      direct lattice vectors                 reciprocal lattice vectors
     5.607299820 -0.004834806  0.001729643     0.178335301  0.003614483  0.021955779
    -0.195896866  9.582184287  0.013695039     0.000084494  0.104336727  0.017729434
    -1.184962877 -1.681582201  9.901664661    -0.000031269 -0.000144940  0.100964762
  length of vectors
     5.607302171  9.584196307 10.113101344     0.179718113  0.105832380  0.100964871

VASP's OUTCAR for polymorph S13, relaxed in r2SCAN+D3(BJ)
  FREE ENERGIE OF THE ION-ELECTRON SYSTEM (eV)
  ---------------------------------------------------
  free  energy   TOTEN  =      -562.97674081 eV
  energy  without entropy=     -562.97674081  energy(sigma->0) =     -562.97674081
 Edisp (eV)   -4.83465
  in kB      -2.22553    -2.17704    -2.22427     0.00536    -0.02680     0.00204
  external pressure =       -2.21 kB  Pullay stress =        0.00 kB
 VOLUME and BASIS-vectors are now :
 -----------------------------------------------------------------------------
  energy-cutoff  :      600.00
  volume of cell :      519.34
      direct lattice vectors                 reciprocal lattice vectors
     5.733120007 -0.000070581  0.000131787     0.174425423 -0.052333192 -0.042296771
     2.833179088  9.443172141 -0.000304445     0.000001710  0.105895535 -0.017684673
     2.806796059  1.601950861  9.592727319    -0.000002396  0.000004080  0.104245660
  length of vectors
     5.733120009  9.859026520 10.122488237     0.186954561  0.107362061  0.104245660

VASP's OUTCAR for polymorph S13, relaxed in r2SCAN+D4
  FREE ENERGIE OF THE ION-ELECTRON SYSTEM (eV)
  ---------------------------------------------------
  free  energy   TOTEN  =      -562.54550366 eV
  energy  without entropy=     -562.54550366  energy(sigma->0) =     -562.54550366
  Edisp (eV):   -4.39642
  in kB      -2.20147    -2.12226    -2.16638     0.00501     0.01887    -0.01154
  external pressure =       -2.16 kB  Pullay stress =        0.00 kB
 VOLUME and BASIS-vectors are now :
 -----------------------------------------------------------------------------
  energy-cutoff  :      600.00
  volume of cell :      520.16
      direct lattice vectors                 reciprocal lattice vectors
     5.735277187 -0.000284254 -0.000187155     0.174355519 -0.052287925 -0.042258990
     2.833893373  9.449312163  0.000473775     0.000004668  0.105827296 -0.017685586
     2.807258770  1.603857065  9.597926944     0.000003400 -0.000006243  0.104189215
  length of vectors
     5.735277197  9.865112885 10.127845818     0.186868125  0.107294904  0.104189215
